# A comparison of methods: DyZnBi2Cl11 (part 1 of 2)

The nominal charges in DyZnBi2Cl11 are Dy +3, Zn +2, Bi +3 and Cl -1.

VASP's OUTCAR for polymorph F3, relaxed in r2SCAN+D3(BJ)
  FREE ENERGIE OF THE ION-ELECTRON SYSTEM (eV)
  ---------------------------------------------------
  free  energy   TOTEN  =      -747.53224714 eV
  energy  without entropy=     -747.53224714  energy(sigma->0) =     -747.53224714
 Edisp (eV)   -5.04903
  in kB      -0.51713    -0.48568    -0.55875    -0.04993    -0.00061    -0.00755
  external pressure =       -0.52 kB  Pullay stress =        0.00 kB
 VOLUME and BASIS-vectors are now :
 -----------------------------------------------------------------------------
  energy-cutoff  :      600.00
  volume of cell :     1192.30
      direct lattice vectors                 reciprocal lattice vectors
     6.307557993  0.003679314  0.001863707     0.158563744 -0.037291040 -0.006871766
     2.562706587 10.895476476  0.007087824    -0.000046861  0.091806964 -0.022648430
     1.759188811  4.282191663 17.354517813    -0.000017009 -0.000033491  0.057631871
  length of vectors
     6.307559341 11.192806749 17.961380772     0.163034671  0.094559358  0.057631883

VASP's OUTCAR for polymorph F3, relaxed in r2SCAN+D4
  FREE ENERGIE OF THE ION-ELECTRON SYSTEM (eV)
  ---------------------------------------------------
  free  energy   TOTEN  =      -746.56212089 eV
  energy  without entropy=     -746.56212089  energy(sigma->0) =     -746.56212089
  Edisp (eV):   -4.02247
  in kB      -0.31759    -0.31150    -0.35340    -0.04741     0.00541     0.00161
  external pressure =       -0.33 kB  Pullay stress =        0.00 kB
 VOLUME and BASIS-vectors are now :
 -----------------------------------------------------------------------------
  energy-cutoff  :      600.00
  volume of cell :     1207.26
      direct lattice vectors                 reciprocal lattice vectors
     6.346405535  0.010818164  0.005687317     0.157639451 -0.037395555 -0.006916152
     2.590828468 10.918855491  0.014476217    -0.000135973  0.091646912 -0.022596202
     1.785351968  4.301473189 17.435406558    -0.000051308 -0.000063894  0.057375573
  length of vectors
     6.346417304 11.222032212 18.046704826     0.162161824  0.094391543  0.057375632

VASP's OUTCAR for polymorph F3, relaxed in r2SCAN+rVV10
  FREE ENERGIE OF THE ION-ELECTRON SYSTEM (eV)
  ---------------------------------------------------
  free  energy   TOTEN  =      -730.24348997 eV
  energy  without entropy=     -730.24348997  energy(sigma->0) =     -730.24348997
  in kB      -0.61073    -0.45372    -0.64415    -0.01769     0.01902    -0.00469
  external pressure =       -0.57 kB  Pullay stress =        0.00 kB
 VOLUME and BASIS-vectors are now :
 -----------------------------------------------------------------------------
  energy-cutoff  :      600.00
  volume of cell :     1181.20
      direct lattice vectors                 reciprocal lattice vectors
     6.278833172  0.033359155 -0.010592343     0.159446841 -0.036403966 -0.007013755
     2.486781823 10.900071187 -0.042248518    -0.000526404  0.091773433 -0.023009180
     1.749709202  4.337866900 17.261800623     0.000096553  0.000202278  0.057870765
  length of vectors
     6.278930724 11.180224535 17.884304076     0.163700142  0.094615339  0.057871199

VASP's OUTCAR for polymorph F2, relaxed in r2SCAN+D3(BJ)
  FREE ENERGIE OF THE ION-ELECTRON SYSTEM (eV)
  ---------------------------------------------------
  free  energy   TOTEN  =      -996.60268531 eV
  energy  without entropy=     -996.60268531  energy(sigma->0) =     -996.60268531
 Edisp (eV)   -6.78744
  in kB      -0.63276    -0.49836    -0.46252     0.00380    -0.07932    -0.00177
  external pressure =       -0.53 kB  Pullay stress =        0.00 kB
 VOLUME and BASIS-vectors are now :
 -----------------------------------------------------------------------------
  energy-cutoff  :      600.00
  volume of cell :     1577.63
      direct lattice vectors                 reciprocal lattice vectors
     3.821382364  0.000657099  0.000604728     0.261685366  0.000093888  0.000155546
    -0.007426849 20.649632994  0.030482334    -0.000010899  0.048402978  0.016277794
    -0.009466731 -6.720167757 19.982808433    -0.000007903 -0.000073838  0.050018181
  length of vectors
     3.821382468 20.649656828 21.082537256     0.261685430  0.051066770  0.050018236

VASP's OUTCAR for polymorph F2, relaxed in r2SCAN+D4
  FREE ENERGIE OF THE ION-ELECTRON SYSTEM (eV)
  ---------------------------------------------------
  free  energy   TOTEN  =      -995.29482621 eV
  energy  without entropy=     -995.29482621  energy(sigma->0) =     -995.29482621
  Edisp (eV):   -5.41172
  in kB      -0.54865    -0.41845    -0.35281     0.00841    -0.05185    -0.00151
  external pressure =       -0.44 kB  Pullay stress =        0.00 kB
 VOLUME and BASIS-vectors are now :
 -----------------------------------------------------------------------------
  energy-cutoff  :      600.00
  volume of cell :     1595.36
      direct lattice vectors                 reciprocal lattice vectors
     3.825513408  0.000583425  0.000613943     0.261402782  0.000098076  0.000153840
    -0.007834608 20.744817315  0.087216966    -0.000009918  0.048137297  0.016057430
    -0.009301838 -6.696441576 20.074726022    -0.000007951 -0.000209141  0.049744112
  length of vectors
     3.825513502 20.745002136 21.162160598     0.261402846  0.050744858  0.049744553

VASP's OUTCAR for polymorph F2, relaxed in r2SCAN+rVV10
  FREE ENERGIE OF THE ION-ELECTRON SYSTEM (eV)
  ---------------------------------------------------
  free  energy   TOTEN  =      -973.62648250 eV
  energy  without entropy=     -973.62648250  energy(sigma->0) =     -973.62648250
  in kB      -1.79047    -0.20303    -0.08642    -0.03945     0.10582    -0.01961
  external pressure =       -0.69 kB  Pullay stress =        0.00 kB
 VOLUME and BASIS-vectors are now :
 -----------------------------------------------------------------------------
  energy-cutoff  :      600.00
  volume of cell :     1566.26
      direct lattice vectors                 reciprocal lattice vectors
     3.828401570  0.006731588  0.008997829     0.261204078  0.000322164  0.000414500
    -0.025740827 20.572041354  0.231715324    -0.000125051  0.048418211  0.016983477
    -0.022864146 -6.948269046 19.808658760    -0.000117186 -0.000566527  0.050284118
  length of vectors
     3.828418062 20.573362391 20.991949108     0.261204605  0.051310597  0.050287446

VASP's OUTCAR for polymorph F1, relaxed in r2SCAN+D3(BJ)
  FREE ENERGIE OF THE ION-ELECTRON SYSTEM (eV)
  ---------------------------------------------------
  free  energy   TOTEN  =      -996.75494611 eV
  energy  without entropy=     -996.75494611  energy(sigma->0) =     -996.75494611
 Edisp (eV)   -6.79600
  in kB      -0.61917    -0.43704    -0.44106    -0.00834     0.01851     0.00322
  external pressure =       -0.50 kB  Pullay stress =        0.00 kB
 VOLUME and BASIS-vectors are now :
 -----------------------------------------------------------------------------
  energy-cutoff  :      600.00
  volume of cell :     1569.25
      direct lattice vectors                 reciprocal lattice vectors
     3.846419317  0.000185014 -0.000087702     0.259982059 -0.000093286 -0.000044140
     0.007346879 20.490273468 -0.031896035    -0.000002709  0.048778907 -0.015891255
     0.005705049  6.483284023 19.900725039     0.000001141  0.000078180  0.050223955
  length of vectors
     3.846419322 20.490299611 20.930166300     0.259982079  0.051302181  0.050224016

VASP's OUTCAR for polymorph F1, relaxed in r2SCAN+D4
  FREE ENERGIE OF THE ION-ELECTRON SYSTEM (eV)
  ---------------------------------------------------
  free  energy   TOTEN  =      -995.44874281 eV
  energy  without entropy=     -995.44874281  energy(sigma->0) =     -995.44874281
  Edisp (eV):   -5.42139
  in kB      -0.58384    -0.35999    -0.38700    -0.00733    -0.00140     0.00223
  external pressure =       -0.44 kB  Pullay stress =        0.00 kB
 VOLUME and BASIS-vectors are now :
 -----------------------------------------------------------------------------
  energy-cutoff  :      600.00
  volume of cell :     1586.19
      direct lattice vectors                 reciprocal lattice vectors
     3.850576179  0.000266937 -0.000027564     0.259701400 -0.000098505 -0.000048233
     0.007788156 20.579141400 -0.094616212    -0.000003476  0.048520897 -0.015659418
     0.006158959  6.450663939 19.987459604     0.000000342  0.000229687  0.049957242
  length of vectors
     3.850576189 20.579360380 21.002610423     0.259701423  0.050985241  0.049957770

VASP's OUTCAR for polymorph F1, relaxed in r2SCAN+rVV10
  FREE ENERGIE OF THE ION-ELECTRON SYSTEM (eV)
  ---------------------------------------------------
  free  energy   TOTEN  =      -973.75146512 eV
  energy  without entropy=     -973.75146512  energy(sigma->0) =     -973.75146512
  in kB      -1.59356    -0.25602    -0.22425     0.06111     0.02484     0.05445
  external pressure =       -0.69 kB  Pullay stress =        0.00 kB
 VOLUME and BASIS-vectors are now :
 -----------------------------------------------------------------------------
  energy-cutoff  :      600.00
  volume of cell :     1559.71
      direct lattice vectors                 reciprocal lattice vectors
     3.852032250  0.001604016  0.003526564     0.259602952  0.000026873  0.000287475
    -0.002205096 20.425173618  0.081940616    -0.000035222  0.048894064  0.016233531
    -0.021242628 -6.573074857 19.797516094    -0.000046098 -0.000202374  0.050444146
  length of vectors
     3.852034198 20.425338099 20.860187147     0.259603112  0.051518523  0.050444573

VASP's OUTCAR for polymorph S377, relaxed in r2SCAN+D3(BJ)
  FREE ENERGIE OF THE ION-ELECTRON SYSTEM (eV)
  ---------------------------------------------------
  free  energy   TOTEN  =      -996.17590967 eV
  energy  without entropy=     -996.17590967  energy(sigma->0) =     -996.17590967
 Edisp (eV)   -6.55298
  in kB      -0.55793    -0.60194    -0.55930     0.00372     0.00643    -0.03742
  external pressure =       -0.57 kB  Pullay stress =        0.00 kB
 VOLUME and BASIS-vectors are now :
 -----------------------------------------------------------------------------
  energy-cutoff  :      600.00
  volume of cell :     1628.63
      direct lattice vectors                 reciprocal lattice vectors
     8.622661327  0.002516652 -0.012683130     0.115920261 -0.000289113 -0.036235423
     0.035774647 13.802374238  0.004320707    -0.000021349  0.072451402 -0.000137671
     4.275710108  0.027250949 13.678150120     0.000107494 -0.000023154  0.073075745
  length of vectors
     8.622671022 13.802421276 14.330883791     0.121452033  0.072451536  0.073075828

VASP's OUTCAR for polymorph S377, relaxed in r2SCAN+D4
  FREE ENERGIE OF THE ION-ELECTRON SYSTEM (eV)
  ---------------------------------------------------
  free  energy   TOTEN  =      -994.93221683 eV
  energy  without entropy=     -994.93221683  energy(sigma->0) =     -994.93221683
  Edisp (eV):   -5.25463
  in kB      -0.42092    -0.38150    -0.36093     0.00047     0.00765    -0.06220
  external pressure =       -0.39 kB  Pullay stress =        0.00 kB
 VOLUME and BASIS-vectors are now :
 -----------------------------------------------------------------------------
  energy-cutoff  :      600.00
  volume of cell :     1643.46
      direct lattice vectors                 reciprocal lattice vectors
     8.640013462  0.002984774 -0.022224557     0.115648075 -0.000291750 -0.035993741
     0.036586772 13.856179969  0.005241203    -0.000025298  0.072170084 -0.000142161
     4.269237464  0.028515992 13.716850837     0.000187387 -0.000028049  0.072844767
  length of vectors
     8.640042561 13.856229263 14.365904029     0.121120237  0.072170228  0.072845013

VASP's OUTCAR for polymorph S377, relaxed in r2SCAN+rVV10
  FREE ENERGIE OF THE ION-ELECTRON SYSTEM (eV)
  ---------------------------------------------------
  free  energy   TOTEN  =      -973.04201478 eV
  energy  without entropy=     -973.04201478  energy(sigma->0) =     -973.04201478
  in kB       0.09383    -0.00217     0.18772     0.03962    -0.02619     0.02408
  external pressure =        0.09 kB  Pullay stress =        0.00 kB
 VOLUME and BASIS-vectors are now :
 -----------------------------------------------------------------------------
  energy-cutoff  :      600.00
  volume of cell :     1611.81
      direct lattice vectors                 reciprocal lattice vectors
     8.600031764 -0.022605544  0.163590844     0.116930085 -0.000635207 -0.034334455
     0.068237141 13.748316423 -0.021961891     0.000195648  0.072734833 -0.000234532
     4.025429577  0.033374752 13.708463291    -0.001395079  0.000124106  0.073356993
  length of vectors
     8.601617250 13.748503304 14.287307758     0.121868384  0.072735474  0.073370363

VASP's OUTCAR for polymorph S70, relaxed in r2SCAN+D3(BJ)
  FREE ENERGIE OF THE ION-ELECTRON SYSTEM (eV)
  ---------------------------------------------------
  free  energy   TOTEN  =      -498.35351804 eV
  energy  without entropy=     -498.35351804  energy(sigma->0) =     -498.35351804
 Edisp (eV)   -3.41361
  in kB      -0.62355    -0.56791    -0.22879     0.00155    -0.03393     0.00099
  external pressure =       -0.47 kB  Pullay stress =        0.00 kB
 VOLUME and BASIS-vectors are now :
 -----------------------------------------------------------------------------
  energy-cutoff  :      600.00
  volume of cell :      780.54
      direct lattice vectors                 reciprocal lattice vectors
     3.839860740 -0.000507176  0.000160814     0.260426106 -0.000086803 -0.000139168
     0.004048190 12.157117320 -0.007298315     0.000011079  0.082253259 -0.005128597
     0.009282383  1.042506532 16.719906587    -0.000002500  0.000035905  0.059806709
  length of vectors
     3.839860777 12.157120185 16.752378408     0.260426157  0.082412992  0.059806720

VASP's OUTCAR for polymorph S70, relaxed in r2SCAN+D4
  FREE ENERGIE OF THE ION-ELECTRON SYSTEM (eV)
  ---------------------------------------------------
  free  energy   TOTEN  =      -497.69798824 eV
  energy  without entropy=     -497.69798824  energy(sigma->0) =     -497.69798824
  Edisp (eV):   -2.72465
  in kB      -0.50621    -0.37870    -0.08380     0.00506    -0.04772    -0.00369
  external pressure =       -0.32 kB  Pullay stress =        0.00 kB
 VOLUME and BASIS-vectors are now :
 -----------------------------------------------------------------------------
  energy-cutoff  :      600.00
  volume of cell :      788.80
      direct lattice vectors                 reciprocal lattice vectors
     3.844485343 -0.000651603  0.000443446     0.260112845 -0.000076695 -0.000158007
     0.003600965 12.248691375 -0.017473017     0.000014419  0.081634165 -0.005051222
     0.010480119  1.036388169 16.749379743    -0.000006872  0.000085163  0.059698438
  length of vectors
     3.844485424 12.248704367 16.781416270     0.260112904  0.081790292  0.059698499

VASP's OUTCAR for polymorph S70, relaxed in r2SCAN+rVV10
  FREE ENERGIE OF THE ION-ELECTRON SYSTEM (eV)
  ---------------------------------------------------
  free  energy   TOTEN  =      -486.85438201 eV
  energy  without entropy=     -486.85438201  energy(sigma->0) =     -486.85438201
  in kB      -1.38896    -0.04786     0.11729    -0.01294    -0.05631     0.00355
  external pressure =       -0.44 kB  Pullay stress =        0.00 kB
 VOLUME and BASIS-vectors are now :
 -----------------------------------------------------------------------------
  energy-cutoff  :      600.00
  volume of cell :      775.62
      direct lattice vectors                 reciprocal lattice vectors
     3.845199979 -0.003260861 -0.008792160     0.260062553 -0.000341691 -0.000723542
     0.015995362 12.087698922  0.040830469     0.000058946  0.082745235 -0.004908969
     0.047736943  0.990150443 16.690478101     0.000136851 -0.000202602  0.059926029
  length of vectors
     3.845211414 12.087778465 16.719890429     0.260063784  0.082890744  0.059926528

VASP's OUTCAR for polymorph S82, relaxed in r2SCAN+D3(BJ)
  FREE ENERGIE OF THE ION-ELECTRON SYSTEM (eV)
  ---------------------------------------------------
  free  energy   TOTEN  =      -996.52991938 eV
  energy  without entropy=     -996.52991938  energy(sigma->0) =     -996.52991938
 Edisp (eV)   -6.76491
  in kB      -0.65596    -0.48967    -0.43736     0.00256    -0.03425    -0.00027
  external pressure =       -0.53 kB  Pullay stress =        0.00 kB
 VOLUME and BASIS-vectors are now :
 -----------------------------------------------------------------------------
  energy-cutoff  :      600.00
  volume of cell :     1582.32
      direct lattice vectors                 reciprocal lattice vectors
     3.818106428  0.000000000  0.000000000     0.261909933  0.000688918  0.001299487
    -0.054507081 20.722274662 -0.000000000    -0.000000000  0.048257251  0.016179581
    -0.081589708 -6.705236670 19.999051775    -0.000000000  0.000000000  0.050002371
  length of vectors
     3.818106428 20.722346349 21.093338464     0.261914063  0.050897358  0.050002371

VASP's OUTCAR for polymorph S82, relaxed in r2SCAN+D4
  FREE ENERGIE OF THE ION-ELECTRON SYSTEM (eV)
  ---------------------------------------------------
  free  energy   TOTEN  =      -995.22825632 eV
  energy  without entropy=     -995.22825632  energy(sigma->0) =     -995.22825632
  Edisp (eV):   -5.40059
  in kB      -0.55952    -0.33102    -0.25301     0.00865     0.02179     0.00752
  external pressure =       -0.38 kB  Pullay stress =        0.00 kB
 VOLUME and BASIS-vectors are now :
 -----------------------------------------------------------------------------
  energy-cutoff  :      600.00
  volume of cell :     1598.60
      direct lattice vectors                 reciprocal lattice vectors
     3.822229569  0.000000000 -0.000000000     0.261627404  0.000655790  0.001265131
    -0.052159386 20.808981824 -0.000000000     0.000000000  0.048056172  0.015867937
    -0.080555506 -6.636565669 20.098890615     0.000000000  0.000000000  0.049753990
  length of vectors
     3.822229569 20.809047195 21.166386017     0.261631285  0.050608172  0.049753990

VASP's OUTCAR for polymorph S82, relaxed in r2SCAN+rVV10
  FREE ENERGIE OF THE ION-ELECTRON SYSTEM (eV)
  ---------------------------------------------------
  free  energy   TOTEN  =      -973.54397933 eV
  energy  without entropy=     -973.54397933  energy(sigma->0) =     -973.54397933
  in kB      -0.93413    -0.68790    -0.62323     0.06094     0.01914     0.12554
  external pressure =       -0.75 kB  Pullay stress =        0.00 kB
 VOLUME and BASIS-vectors are now :
 -----------------------------------------------------------------------------
  energy-cutoff  :      600.00
  volume of cell :     1572.45
      direct lattice vectors                 reciprocal lattice vectors
     3.816153427 -0.002545744 -0.000975003     0.262044780  0.000661157  0.001439627
    -0.052850093 20.683791042  0.120771758     0.000036450  0.048249717  0.016683154
    -0.091880368 -6.874242506 19.881348447     0.000012630 -0.000293067  0.050197126
  length of vectors
     3.816154401 20.684211149 21.036436678     0.262049569  0.051052563  0.050197983

VASP's OUTCAR for polymorph S774, relaxed in r2SCAN+D3(BJ)
  FREE ENERGIE OF THE ION-ELECTRON SYSTEM (eV)
  ---------------------------------------------------
  free  energy   TOTEN  =      -249.04681631 eV
  energy  without entropy=     -249.04681631  energy(sigma->0) =     -249.04681631
 Edisp (eV)   -1.61002
  in kB      -0.41721    -0.64485    -0.36406     0.00073     0.00017     0.00797
  external pressure =       -0.48 kB  Pullay stress =        0.00 kB
 VOLUME and BASIS-vectors are now :
 -----------------------------------------------------------------------------
  energy-cutoff  :      600.00
  volume of cell :      414.93
      direct lattice vectors                 reciprocal lattice vectors
     3.903911221 -0.000151243  0.000477612     0.256158413 -0.000065531 -0.041275256
     0.001483496  8.790700507 -0.004749936     0.000006091  0.113749139 -0.013763523
     1.948483288  1.462792182 12.090161957    -0.000010117  0.000044692  0.082708101
  length of vectors
     3.903911253  8.790701916 12.333221974     0.259462490  0.114578799  0.082708114

VASP's OUTCAR for polymorph S774, relaxed in r2SCAN+D4
  FREE ENERGIE OF THE ION-ELECTRON SYSTEM (eV)
  ---------------------------------------------------
  free  energy   TOTEN  =      -248.74598904 eV
  energy  without entropy=     -248.74598904  energy(sigma->0) =     -248.74598904
  Edisp (eV):   -1.28670
  in kB      -0.65408    -0.99353    -0.61036     0.00081     0.01069     0.00239
  external pressure =       -0.75 kB  Pullay stress =        0.00 kB
 VOLUME and BASIS-vectors are now :
 -----------------------------------------------------------------------------
  energy-cutoff  :      600.00
  volume of cell :      421.43
      direct lattice vectors                 reciprocal lattice vectors
     3.909356004 -0.000259075  0.001251072     0.255809677 -0.000064327 -0.040854855
     0.001243813  8.814386742 -0.006090336     0.000011867  0.113441496 -0.013589837
     1.953541353  1.464858696 12.229649417    -0.000026163  0.000056500  0.081765904
  length of vectors
     3.909356212  8.814388934 12.471024805     0.259051566  0.114252601  0.081765928

VASP's OUTCAR for polymorph S774, relaxed in r2SCAN+rVV10
  FREE ENERGIE OF THE ION-ELECTRON SYSTEM (eV)
  ---------------------------------------------------
  free  energy   TOTEN  =      -243.25565656 eV
  energy  without entropy=     -243.25565656  energy(sigma->0) =     -243.25565656
  in kB      -0.47179    -0.93207    -0.36869     0.02122     0.05425     0.04199
  external pressure =       -0.59 kB  Pullay stress =        0.00 kB
 VOLUME and BASIS-vectors are now :
 -----------------------------------------------------------------------------
  energy-cutoff  :      600.00
  volume of cell :      410.12
      direct lattice vectors                 reciprocal lattice vectors
     3.898621156  0.003312466 -0.025759644     0.256765433  0.000089220  0.040041155
    -0.009008361  8.757665167  0.038252536    -0.000001726  0.114122725  0.014413977
    -1.873580743 -1.517904354 12.017790046     0.000550372 -0.000363061  0.083249921
  length of vectors
     3.898707664  8.757753341 12.257308677     0.259868793  0.115029384  0.083252532

VASP's OUTCAR for polymorph S872, relaxed in r2SCAN+D3(BJ)
  FREE ENERGIE OF THE ION-ELECTRON SYSTEM (eV)
  ---------------------------------------------------
  free  energy   TOTEN  =      -996.11916172 eV
  energy  without entropy=     -996.11916172  energy(sigma->0) =     -996.11916172
 Edisp (eV)   -6.48283
  in kB       0.12443    -0.02076     0.24013    -0.00023    -0.01288    -0.00468
  external pressure =        0.11 kB  Pullay stress =        0.00 kB
 VOLUME and BASIS-vectors are now :
 -----------------------------------------------------------------------------
  energy-cutoff  :      600.00
  volume of cell :     1649.22
      direct lattice vectors                 reciprocal lattice vectors
     7.809595987 -0.000670076 -0.004375959     0.128047791  0.000053876  0.000337167
    -0.003664041  8.753381924 -0.007200188     0.000018021  0.114253631  0.014666708
    -0.062228957 -3.097285795 24.127928485     0.000023229  0.000034105  0.041450184
  length of vectors
     7.809597241  8.753385652 24.325994013     0.128048246  0.115191167  0.041450205

VASP's OUTCAR for polymorph S872, relaxed in r2SCAN+D4
  FREE ENERGIE OF THE ION-ELECTRON SYSTEM (eV)
  ---------------------------------------------------
  free  energy   TOTEN  =      -994.91051917 eV
  energy  without entropy=     -994.91051917  energy(sigma->0) =     -994.91051917
  Edisp (eV):   -5.19285
  in kB       0.12529    -0.00455     0.26663     0.00686    -0.02017     0.01306
  external pressure =        0.13 kB  Pullay stress =        0.00 kB
 VOLUME and BASIS-vectors are now :
 -----------------------------------------------------------------------------
  energy-cutoff  :      600.00
  volume of cell :     1670.17
      direct lattice vectors                 reciprocal lattice vectors
     7.819754706 -0.000672935 -0.004849447     0.127881466  0.000053434  0.000341790
    -0.003671033  8.776810115  0.001389766     0.000018753  0.113934334  0.014429372
    -0.063751527 -3.081874455 24.334565500     0.000025483 -0.000006496  0.041093054
  length of vectors
     7.819756238  8.776810993 24.529025510     0.127881934  0.114844415  0.041093062

VASP's OUTCAR for polymorph S872, relaxed in r2SCAN+rVV10
  FREE ENERGIE OF THE ION-ELECTRON SYSTEM (eV)
  ---------------------------------------------------
  free  energy   TOTEN  =      -972.96248847 eV
  energy  without entropy=     -972.96248847  energy(sigma->0) =     -972.96248847
  in kB      -0.31081    -0.65542    -0.31669     0.00243    -0.02657     0.03016
  external pressure =       -0.43 kB  Pullay stress =        0.00 kB
 VOLUME and BASIS-vectors are now :
 -----------------------------------------------------------------------------
  energy-cutoff  :      600.00
  volume of cell :     1637.72
      direct lattice vectors                 reciprocal lattice vectors
     7.798247771  0.004753990  0.003440941     0.128233720  0.000119691  0.000323164
    -0.008250649  8.733935169  0.039111443    -0.000076436  0.114428083  0.015133968
    -0.057594752 -3.178340945 24.031177054    -0.000018237 -0.000186252  0.041587933
  length of vectors
     7.798249979  8.734026638 24.240516473     0.128234183  0.115424560  0.041588354

VASP's OUTCAR for polymorph S81, relaxed in r2SCAN+D3(BJ)
  FREE ENERGIE OF THE ION-ELECTRON SYSTEM (eV)
  ---------------------------------------------------
  free  energy   TOTEN  =      -498.32538809 eV
  energy  without entropy=     -498.32538809  energy(sigma->0) =     -498.32538809
 Edisp (eV)   -3.39613
  in kB      -0.52889    -0.18567    -0.24229    -0.00170     0.10358    -0.00339
  external pressure =       -0.32 kB  Pullay stress =        0.00 kB
 VOLUME and BASIS-vectors are now :
 -----------------------------------------------------------------------------
  energy-cutoff  :      600.00
  volume of cell :      784.20
      direct lattice vectors                 reciprocal lattice vectors
     3.841331724 -0.000372920  0.000328271     0.260326389  0.000082681  0.000044045
    -0.004668924 14.710295729 -0.018700630     0.000004376  0.068012723  0.026055325
    -0.000659749 -5.319113607 13.884586155    -0.000006149  0.000091602  0.072057404
  length of vectors
     3.841331756 14.710308356 14.868581059     0.260326406  0.072832757  0.072057463

VASP's OUTCAR for polymorph S81, relaxed in r2SCAN+D4
  FREE ENERGIE OF THE ION-ELECTRON SYSTEM (eV)
  ---------------------------------------------------
  free  energy   TOTEN  =      -497.67238374 eV
  energy  without entropy=     -497.67238374  energy(sigma->0) =     -497.67238374
  Edisp (eV):   -2.70764
  in kB      -0.70173    -0.36566    -0.40959    -0.00237     0.07588    -0.00253
  external pressure =       -0.49 kB  Pullay stress =        0.00 kB
 VOLUME and BASIS-vectors are now :
 -----------------------------------------------------------------------------
  energy-cutoff  :      600.00
  volume of cell :      792.86
      direct lattice vectors                 reciprocal lattice vectors
     3.845359421 -0.000395968  0.000253670     0.260053720  0.000083820  0.000049156
    -0.004760105 14.803620301 -0.060192587     0.000005242  0.067657377  0.026150963
    -0.000898941 -5.391937669 13.949940210    -0.000004706  0.000291933  0.071797733
  length of vectors
     3.845359449 14.803743439 14.955728818     0.260053738  0.072535464  0.071798327
